# A search for the first reaction for F1-1: Ba12Mg7Be2As6Cl24

Its self-consistent runs, the preliminary ones and those for corrections included. Energies and band edges depend on the cutoff and k-points, and different programs and functionals share no zero
| Program | Functional | Cutoff (eV) | Cell | Å³/atom | k-points | Energy (eV) | Pressure (GPa) | Largest force (eV/Å) |
| --- | --- | --- | --- | --- | --- | --- | --- | --- |
| VASP | r2scan+rvv10 (spin) | 500 | Mg24As16 | 23.670 | 3 | −356.75130 |  | 0.0248 |
| VASP | r2scan+rvv10 | 600 | Mg24As16 | 23.324 | 3 | −356.80963 | 0.010 | 0.0025 |
| VASP | r2scan+rvv10 | 600 | Mg24As16 | 23.324 | 4 | −356.83126 | 0.024 | 0.0031 |
| VASP | r2scan+rvv10 (spin) | 500 | Ba4Cl8 | 29.701 | 8 | −191.42531 |  | 0.0569 |
| VASP | r2scan+rvv10 | 600 | Ba4Cl8 | 28.907 | 6 | −191.47069 | 0.034 | 0.0091 |
| VASP | r2scan+rvv10 | 600 | Ba4Cl8 | 28.907 | 18 | −191.47476 | 0.089 | 0.0081 |
| VASP | r2scan+rvv10 (spin) | 500 | Mg1Be2As2 | 15.918 | 12 | −43.49693 |  | 0.1117 |
| VASP | r2scan+rvv10 | 600 | Mg1Be2As2 | 15.760 | 12 | −43.50403 | −0.032 | 0.0061 |
| VASP | r2scan+rvv10 | 600 | Mg1Be2As2 | 15.760 | 38 | −43.55583 | −0.034 | 0.0327 |
| VASP | r2scan+rvv10 (spin) | 500 | Mg4As16 | 23.231 | 6 | −251.03843 |  | 0.0414 |
| VASP | r2scan+rvv10 | 600 | Mg4As16 | 23.083 | 3 | −250.95055 | −0.075 | 0.0017 |
| VASP | r2scan+rvv10 | 600 | Mg4As16 | 23.083 | 12 | −251.03889 | 0.020 | 0.0274 |
| VASP | r2scan+rvv10 (spin) | 500 | Mg3As1N1 | 14.809 | 8 | −39.99629 |  | 0.0000 |
| VASP | r2scan+rvv10 | 600 | Mg3As1N1 | 14.702 | 8 | −39.99909 | 0.016 | 0.0000 |
| VASP | r2scan+rvv10 | 600 | Mg3As1N1 | 14.702 | 19 | −40.01027 | −0.011 | 0.0000 |
| VASP | r2scan+rvv10 (spin) | 500 | Mg1Be2N2 | 7.563 | 24 | −36.95607 |  | 0.0806 |
| VASP | r2scan+rvv10 | 600 | Mg1Be2N2 | 7.551 | 19 | −36.95857 | −0.024 | 0.0061 |
| VASP | r2scan+rvv10 | 600 | Mg1Be2N2 | 7.551 | 72 | −36.95895 | −0.013 | 0.0054 |
